# A search for hops corrected by DFT for F1-1: Na2Li3In2Cu3Ag2Sn4S2O12

Its self-consistent runs
| Program | Functional | Cutoff (eV) | Cell | Å³/atom | k-points | Energy (eV) | Pressure (GPa) | Largest force (eV/Å) |
| --- | --- | --- | --- | --- | --- | --- | --- | --- |

Further known sources of error: forms, sites, paths or phases that the search missed.
